# A shear to the peak of the stress for S39: CsPoF3

Its self-consistent runs, the preliminary ones and those for corrections included. Energies and band edges depend on the cutoff and k-points, and different programs and functionals share no zero. A gap that is reported also takes in k-points off these meshes. More runs aren't shown, and the results use them
| Program | Functional | Cutoff (eV) | Cell | Å³/atom | k-points | Energy (eV) | Band edges on its mesh (eV) | Pressure (GPa) | Largest force (eV/Å) |
| --- | --- | --- | --- | --- | --- | --- | --- | --- | --- |
| Our DFT code | r2scan+rvv10 | 500 | Cs8Po8F24 | 24.163 | 21 | −200136.82872 | 5.9873 6.5137 | −0.145 | 0.0018 |
| Our DFT code | r2scan+rvv10 | 500 | Cs8Po8F24 | 24.163 | 21 | −200136.82571 | 6.0007 6.6169 | −0.185 | 0.0019 |
| Our DFT code | r2scan+rvv10 | 500 | Cs8Po8F24 | 24.163 | 21 | −200136.82870 | 5.9932 6.6084 | −0.172 | 0.0011 |
| Our DFT code | r2scan+rvv10 | 500 | Cs8Po8F24 | 23.964 | 21 | −200136.48972 | 6.0848 6.6986 | 0.013 | 0.0019 |
| Our DFT code | r2scan+rvv10 | 500 | Cs8Po8F24 | 24.007 | 21 | −200136.48991 | 6.0688 6.6845 | 0.005 | 0.0010 |
| Our DFT code | r2scan+rvv10 | 500 | Cs8Po8F24 | 24.141 | 21 | −200136.11080 | 6.1005 6.7585 | 0.500 | 0.0109 |
| Our DFT code | r2scan+rvv10 | 500 | Cs8Po8F24 | 24.141 | 21 | −200136.11126 | 6.1079 6.7712 | 0.536 | 0.0010 |
| Our DFT code | r2scan+rvv10 | 500 | Cs8Po8F24 | 24.683 | 21 | −200136.20498 | 5.8764 6.5575 | 0.264 | 0.0016 |
| Our DFT code | r2scan+rvv10 | 500 | Cs8Po8F24 | 25.086 | 21 | −200136.25814 | 5.6807 6.3704 | −0.073 | 0.0014 |
| Our DFT code | r2scan+rvv10 | 500 | Cs8Po8F24 | 25.053 | 21 | −200136.27438 | 5.6938 6.3582 | −0.036 | 0.0019 |
| Our DFT code | r2scan+rvv10 | 500 | Cs8Po8F24 | 25.030 | 21 | −200136.27590 | 5.7017 6.3735 | −0.024 | 0.0022 |
| Our DFT code | r2scan+rvv10 | 500 | Cs8Po8F24 | 25.002 | 21 | −200136.27612 | 5.7139 6.3850 | 0.001 | 0.0019 |
| Our DFT code | r2scan+rvv10 | 500 | Cs8Po8F24 | 24.074 | 21 | −200136.30770 | 6.0114 6.6276 | 0.010 | 0.0014 |
| Our DFT code | r2scan+rvv10 | 500 | Cs8Po8F24 | 24.105 | 21 | −200136.30905 | 5.9764 6.6144 | 0.007 | 0.0016 |
| Our DFT code | r2scan+rvv10 | 500 | Cs8Po8F24 | 24.220 | 21 | −200136.30462 | 5.8478 6.6608 | 0.115 | 0.0015 |
| Our DFT code | r2scan+rvv10 | 500 | Cs8Po8F24 | 24.315 | 21 | −200136.31451 | 5.8258 6.6043 | 0.006 | 0.0010 |
| Our DFT code | r2scan+rvv10 | 500 | Cs8Po8F24 | 24.524 | 21 | −200136.31106 | 5.7325 6.6156 | −0.079 | 0.0014 |
| Our DFT code | r2scan+rvv10 | 500 | Cs8Po8F24 | 24.384 | 21 | −200136.31451 | 5.7813 6.6674 | −0.023 | 0.0010 |
| Our DFT code | r2scan+rvv10 | 500 | Cs8Po8F24 | 24.101 | 21 | −200136.31502 | 5.8749 6.8465 | 0.062 | 0.0013 |
| Our DFT code | r2scan+rvv10 | 500 | Cs8Po8F24 | 24.108 | 10 | −200136.34916 | 5.8908 6.9400 | 0.103 | 0.0022 |
| Our DFT code | r2scan+rvv10 | 500 | Cs8Po8F24 | 24.231 | 10 | −200136.38098 | 5.8282 6.9250 | −0.059 | 0.0013 |
| Our DFT code | r2scan+rvv10 | 500 | Cs8Po8F24 | 24.338 | 10 | −200136.39294 | 5.7789 6.9128 | −0.156 | 0.0021 |
| Our DFT code | r2scan+rvv10 | 500 | Cs8Po8F24 | 24.376 | 10 | −200136.42224 | 5.7689 6.7949 | −0.218 | 0.0008 |
| Our DFT code | r2scan+rvv10 | 500 | Cs8Po8F24 | 24.193 | 10 | −200136.43138 | 5.8415 6.8767 | −0.090 | 0.0008 |
| Our DFT code | r2scan+rvv10 | 500 | Cs8Po8F24 | 23.966 | 21 | −200136.57004 | 6.0893 6.7089 | −0.000 | 0.0011 |
| Our DFT code | r2scan+rvv10 | 500 | Cs8Po8F24 | 24.088 | 21 | −200136.30834 | 6.0017 6.6203 | 0.008 | 0.0014 |
| Our DFT code | r2scan+rvv10 | 500 | Cs8Po8F24 | 24.108 | 21 | −200136.30914 | 5.9693 6.6154 | 0.008 | 0.0014 |
| Our DFT code | r2scan+rvv10 | 500 | Cs8Po8F24 | 24.140 | 21 | −200136.31295 | 5.8959 6.6532 | 0.075 | 0.0014 |
| Our DFT code | r2scan+rvv10 | 500 | Cs8Po8F24 | 24.253 | 21 | −200136.28883 | 5.8135 6.7681 | 0.086 | 0.0014 |
| Our DFT code | r2scan+rvv10 | 500 | Cs8Po8F24 | 24.185 | 21 | −200136.31411 | 5.8581 6.6973 | 0.067 | 0.0017 |
| Our DFT code | r2scan+rvv10 | 500 | Cs8Po8F24 | 24.221 | 21 | −200136.31522 | 5.8403 6.7096 | 0.045 | 0.0016 |
| Our DFT code | r2scan+rvv10 | 500 | Cs8Po8F24 | 24.294 | 21 | −200136.31307 | 5.7946 6.7949 | −0.056 | 0.0021 |
| Our DFT code | r2scan+rvv10 | 500 | Cs8Po8F24 | 24.178 | 10 | −200136.31338 | 5.8504 6.9977 | 0.098 | 0.0012 |
| Our DFT code | r2scan+rvv10 | 500 | Cs8Po8F24 | 24.247 | 10 | −200136.34172 | 5.8271 6.8895 | 0.004 | 0.0018 |
| Our DFT code | r2scan+rvv10 | 500 | Cs8Po8F24 | 24.312 | 10 | −200136.36705 | 5.8040 6.8669 | −0.097 | 0.0016 |
| Our DFT code | r2scan+rvv10 | 500 | Cs8Po8F24 | 24.365 | 10 | −200136.39679 | 5.7696 6.8722 | −0.176 | 0.0016 |
| Our DFT code | r2scan+rvv10 | 500 | Cs8Po8F24 | 24.193 | 10 | −200136.42733 | 5.8487 6.8942 | −0.079 | 0.0011 |
| Our DFT code | r2scan+rvv10 | 500 | Cs8Po8F24 | 24.187 | 10 | −200136.43316 | 5.8386 6.8549 | −0.084 | 0.0013 |
